# The study of self-trapping for S2: MgCu2Se3O8

Its other runs
| Program | Run | Functional | Cutoff or basis | Atoms | k-mesh | Energy (eV) | Levels round the gap (eV) |
| --- | --- | --- | --- | --- | --- | --- | --- |
| VASP | supercell | pbesol | 300 eV | 112 | one point | −616.11208 | 3.699 3.719 5.470 5.530 |
| VASP | supercell | r2scan+rvv10 | 420 eV | 112 | one point | −1028.95304 | 3.393 3.405 5.459 5.498 |
| VASP | supercell distorted for a carrier | pbesol | 300 eV | 112 | one point | −615.96667 | 3.798 3.999 5.436 5.526 |
| VASP | supercell distorted for a carrier | pbesol | 300 eV | 112 | one point | −615.96200 | 3.806 4.004 5.437 5.530 |
| VASP | supercell distorted for a carrier | pbesol | 300 eV | 112 | one point | −615.96729 | 3.801 3.999 5.437 5.525 |
| VASP | supercell distorted for a carrier | pbesol | 300 eV | 112 | one point | −615.95864 | 3.801 4.005 5.435 5.523 |
| VASP | supercell distorted for a carrier | pbesol | 300 eV | 112 | one point | −615.96091 | 3.796 4.006 5.440 5.523 |
| VASP | supercell distorted for a carrier | pbesol | 300 eV | 112 | one point | −615.95247 | 3.814 4.020 5.442 5.529 |
| VASP | supercell distorted for a carrier | pbesol | 300 eV | 112 | one point | −615.96186 | 3.797 4.001 5.442 5.526 |
| VASP | supercell distorted for a carrier | pbesol | 300 eV | 112 | one point | −615.96852 | 3.801 3.998 5.439 5.524 |
| VASP | supercell distorted for a carrier | r2scan+rvv10 | 420 eV | 112 | one point | −1028.75793 | 3.562 3.763 5.408 5.499 |
| VASP | supercell distorted for a carrier | r2scan+rvv10 | 420 eV | 112 | one point | −1028.76038 | 3.559 3.764 5.408 5.492 |
| VASP | supercell | pbesol | 300 eV | 112 | one point | −616.10951 | 3.702 3.724 5.463 5.531 |
| VASP | supercell | pbesol | 300 eV | 112 | one point | −616.11143 | 3.702 3.724 5.464 5.530 |
